# A search under pressure: Ga2Sb5F21

DFT here is VASP in r²SCAN+rVV10.

S2 at 5 GPa, as DFT relaxed it:
P1; a 4.585, b 8.357, c 9.369, α 90.1, β 90.2, γ 98.5
Ga 0.518 0.410 0.457
Ga 0.073 0.560 0.206
Sb 0.879 0.129 0.673
Sb 0.218 0.968 0.343
Sb 0.547 0.329 0.988
Sb 0.051 0.633 0.715
Sb 0.662 0.860 0.006
F 0.434 0.520 0.895
F 0.928 0.045 0.215
F 0.290 0.222 0.381
F 0.404 0.999 0.105
F 0.745 0.333 0.772
F 0.899 0.579 0.031
F 0.299 0.812 0.887
F 0.805 0.281 0.502
F 0.460 0.068 0.631
F 0.772 0.590 0.536
F 0.811 0.815 0.745
F 0.418 0.696 0.150
F 0.201 0.212 0.896
F 0.681 0.068 0.884
F 0.207 0.373 0.134
F 0.294 0.404 0.621
F 0.292 0.765 0.582
F 0.880 0.961 0.476
F 0.725 0.437 0.278
F 0.941 0.750 0.275
F 0.265 0.544 0.380
Ga has 6 F at 1.84–1.93 Å; Sb has 3 to 5 F at 1.91–2.32 Å.

VASP's OSZICAR for S2 at 5 GPa, and the stress from its OUTCAR, to which the script adds a correction for the finite basis (the Pulay stress):
       N       E                     dE             d eps       ncg     rms          rms(c)
DAV:   1    -0.279653167433E+03   -0.27965E+03   -0.55241E+00 13380   0.336E+01    0.262E+00
DAV:   2    -0.279597822143E+03    0.55345E-01   -0.99278E-01 13630   0.151E+01    0.119E+00
DAV:   3    -0.279611797674E+03   -0.13976E-01   -0.25303E-01 14720   0.597E+00    0.105E+00
DAV:   4    -0.279616139043E+03   -0.43414E-02   -0.47316E-02 14490   0.177E+00    0.119E+00
DAV:   5    -0.279617407342E+03   -0.12683E-02   -0.14063E-02 14720   0.759E-01    0.173E+00
DAV:   6    -0.279618252360E+03   -0.84502E-03   -0.14364E-02 14250   0.145E+00    0.870E-01
DAV:   7    -0.279618440600E+03   -0.18824E-03   -0.59898E-03 14660   0.544E-01    0.820E-01
DAV:   8    -0.279618517089E+03   -0.76489E-04   -0.29958E-03 13150   0.285E-01    0.803E-01
DAV:   9    -0.279618492079E+03    0.25010E-04   -0.16389E-03 13470   0.188E-01    0.745E-01
DAV:  10    -0.279618256887E+03    0.23519E-03   -0.11599E-03 12500   0.170E-01    0.568E-01
DAV:  11    -0.279617457123E+03    0.79976E-03   -0.11443E-03 12010   0.279E-01    0.114E-01
DAV:  12    -0.279617816617E+03   -0.35949E-03   -0.50861E-04 12810   0.124E-01    0.357E-01
DAV:  13    -0.279617723580E+03    0.93037E-04   -0.28115E-04 11600   0.920E-02    0.354E-01
DAV:  14    -0.279617825094E+03   -0.10151E-03   -0.13197E-04 11110   0.659E-02    0.445E-01
DAV:  15    -0.279617218976E+03    0.60612E-03   -0.27861E-04 10310   0.105E-01    0.147E-01
DAV:  16    -0.279617052563E+03    0.16641E-03   -0.10336E-04 10310   0.715E-02    0.496E-02
DAV:  17    -0.279617022450E+03    0.30113E-04   -0.37381E-05  8300   0.447E-02    0.537E-02
DAV:  18    -0.279616976547E+03    0.45903E-04   -0.19735E-05  7730   0.483E-02    0.326E-02
DAV:  19    -0.279616946415E+03    0.30133E-04   -0.11822E-05  7130   0.398E-02    0.213E-02
DAV:  20    -0.279616930038E+03    0.16377E-04   -0.72760E-06  6890   0.392E-02    0.129E-02
DAV:  21    -0.279616928739E+03    0.12995E-05   -0.39525E-06  6440   0.305E-02
   1 F= -.27961693E+03 E0= -.27961693E+03  d E =-.557766E-14
  in kB      45.01687    44.95316    45.08319    -0.03208     0.06766    -0.15733
  external pressure =       45.02 kB  Pullay stress =        0.00 kB

S1 at 5 GPa, as DFT relaxed it:
C2; a 16.010, b 4.411, c 9.921, α 90.0, β 94.1, γ 90.0
Ga 4c 0.706 0.182 0.109
Sb 4c 0.556 0.717 0.332
Sb 2a 0.000 0.664 0.000
Sb 4c 0.670 0.186 0.620
F 4c 0.711 0.537 0.516
F 4c 0.989 0.002 0.867
F 4c 0.623 0.335 0.982
F 4c 0.533 0.981 0.751
F 4c 0.803 0.989 0.769
F 4c 0.872 0.591 0.589
F 4c 0.612 0.968 0.172
F 4c 0.790 0.000 0.227
F 4c 0.929 0.963 0.389
F 2b 0.000 0.421 0.500
F 4c 0.708 0.859 0.982
Ga has 6 F at 1.83–1.92 Å; Sb has 4 or 5 F at 1.98–2.26 Å.

VASP's OSZICAR for S1 at 5 GPa, and the stress from its OUTCAR, to which the script adds a correction for the finite basis (the Pulay stress):
       N       E                     dE             d eps       ncg     rms          rms(c)
DAV:   1    -0.279513754643E+03   -0.27951E+03   -0.57459E+00 14070   0.329E+01    0.267E+00
DAV:   2    -0.279450222481E+03    0.63532E-01   -0.97905E-01 14160   0.151E+01    0.119E+00
DAV:   3    -0.279462854503E+03   -0.12632E-01   -0.25463E-01 15360   0.590E+00    0.104E+00
DAV:   4    -0.279466774102E+03   -0.39196E-02   -0.44502E-02 15340   0.154E+00    0.120E+00
DAV:   5    -0.279467937350E+03   -0.11632E-02   -0.13225E-02 15360   0.692E-01    0.177E+00
DAV:   6    -0.279468179551E+03   -0.24220E-03   -0.13743E-02 15360   0.119E+00    0.769E-01
DAV:   7    -0.279468380051E+03   -0.20050E-03   -0.55745E-03 15360   0.490E-01    0.739E-01
DAV:   8    -0.279468419750E+03   -0.39698E-04   -0.27158E-03 13920   0.275E-01    0.726E-01
DAV:   9    -0.279468386999E+03    0.32750E-04   -0.15186E-03 14570   0.169E-01    0.661E-01
DAV:  10    -0.279468074962E+03    0.31204E-03   -0.11492E-03 12870   0.162E-01    0.454E-01
DAV:  11    -0.279467505904E+03    0.56906E-03   -0.93389E-04 13240   0.174E-01    0.127E-01
DAV:  12    -0.279467620073E+03   -0.11417E-03   -0.49373E-04 13720   0.113E-01    0.229E-01
DAV:  13    -0.279467492014E+03    0.12806E-03   -0.28504E-04 11280   0.636E-02    0.195E-01
DAV:  14    -0.279467346480E+03    0.14553E-03   -0.19095E-04 11410   0.715E-02    0.131E-01
DAV:  15    -0.279467194230E+03    0.15225E-03   -0.13331E-04 10620   0.496E-02    0.715E-02
DAV:  16    -0.279467126268E+03    0.67962E-04   -0.81101E-05 10380   0.537E-02    0.475E-02
DAV:  17    -0.279467082005E+03    0.44263E-04   -0.39877E-05  8250   0.364E-02    0.395E-02
DAV:  18    -0.279467087051E+03   -0.50459E-05   -0.20082E-05  7870   0.428E-02
   1 F= -.27946709E+03 E0= -.27946709E+03  d E =-.195617E-27
  in kB      45.81001    44.39774    44.79284     0.00000    -0.00000    -0.42607
  external pressure =       45.00 kB  Pullay stress =        0.00 kB

S224 at 5 GPa, as DFT relaxed it:
P1; a 4.463, b 8.533, c 9.777, α 76.6, β 79.7, γ 80.3
Ga 0.137 0.685 0.349
Ga 0.626 0.933 0.127
Sb 0.604 0.395 0.602
Sb 0.314 0.296 0.255
Sb 0.109 0.128 0.842
Sb 0.951 0.581 0.926
Sb 0.553 0.883 0.586
F 0.848 0.413 0.829
F 0.348 0.576 0.673
F 0.138 0.895 0.695
F 0.553 0.050 0.716
F 0.310 0.060 0.223
F 0.451 0.507 0.411
F 0.871 0.601 0.510
F 0.087 0.338 0.091
F 0.837 0.864 0.288
F 0.391 0.274 0.856
F 0.910 0.820 0.011
F 0.196 0.309 0.615
F 0.262 0.815 0.452
F 0.579 0.528 0.053
F 0.424 0.751 0.194
F 0.812 0.121 0.054
F 0.926 0.257 0.376
F 0.641 0.727 0.813
F 0.036 0.547 0.248
F 0.374 0.978 0.978
F 0.435 0.097 0.462
Ga has 6 F at 1.84–1.95 Å; Sb has 3 or 4 F at 1.94–2.28 Å.

VASP's OSZICAR for S224 at 5 GPa, and the stress from its OUTCAR, to which the script adds a correction for the finite basis (the Pulay stress):
       N       E                     dE             d eps       ncg     rms          rms(c)
DAV:   1    -0.279518305872E+03   -0.27952E+03   -0.55509E+00 13660   0.344E+01    0.269E+00
DAV:   2    -0.279458820212E+03    0.59486E-01   -0.94347E-01 13660   0.153E+01    0.122E+00
DAV:   3    -0.279471000381E+03   -0.12180E-01   -0.25039E-01 14580   0.629E+00    0.104E+00
DAV:   4    -0.279475151651E+03   -0.41513E-02   -0.48331E-02 14630   0.175E+00    0.118E+00
DAV:   5    -0.279476379739E+03   -0.12281E-02   -0.13945E-02 14690   0.672E-01    0.172E+00
DAV:   6    -0.279477072998E+03   -0.69326E-03   -0.13688E-02 14360   0.125E+00    0.884E-01
DAV:   7    -0.279477287302E+03   -0.21430E-03   -0.57249E-03 14720   0.507E-01    0.836E-01
DAV:   8    -0.279477321612E+03   -0.34310E-04   -0.29486E-03 14040   0.287E-01    0.786E-01
DAV:   9    -0.279477374669E+03   -0.53057E-04   -0.15386E-03 13060   0.172E-01    0.802E-01
DAV:  10    -0.279477407666E+03   -0.32997E-04   -0.86559E-04 12610   0.143E-01    0.825E-01
DAV:  11    -0.279477752749E+03   -0.34508E-03   -0.34507E-04 11930   0.116E-01    0.129E+00
DAV:  12    -0.279476592459E+03    0.11603E-02   -0.13559E-03 12390   0.299E-01    0.374E-01
DAV:  13    -0.279476601928E+03   -0.94693E-05   -0.39678E-04 12620   0.127E-01    0.376E-01
DAV:  14    -0.279476405026E+03    0.19690E-03   -0.16414E-04 11430   0.578E-02    0.295E-01
DAV:  15    -0.279476098998E+03    0.30603E-03   -0.12599E-04 10970   0.801E-02    0.126E-01
DAV:  16    -0.279475816192E+03    0.28281E-03   -0.10644E-04  9950   0.595E-02    0.848E-03
DAV:  17    -0.279475785461E+03    0.30731E-04   -0.55064E-05  9330   0.574E-02    0.497E-03
DAV:  18    -0.279475787311E+03   -0.18500E-05   -0.22847E-05  7490   0.386E-02
   1 F= -.27947579E+03 E0= -.27947579E+03  d E =-.609619E-26
  in kB      43.74183    43.57487    43.62506    -0.04375    -0.01173     0.11899
  external pressure =       43.65 kB  Pullay stress =        0.00 kB

SbF3 at 5 GPa, as DFT relaxed it:
P21; a 8.007, b 6.899, c 8.420, α 90.0, β 118.1, γ 90.0
Sb 2a 0.922 0.205 0.434
Sb 2a 0.907 0.301 0.929
Sb 2a 0.576 0.760 0.572
Sb 2a 0.414 0.179 0.918
F 2a 0.947 0.374 0.636
F 2a 0.978 0.710 0.819
F 2a 0.553 0.341 0.685
F 2a 0.851 0.663 0.047
F 2a 0.947 0.509 0.354
F 2a 0.672 0.114 0.518
F 2a 0.812 0.032 0.874
F 2a 0.196 0.272 0.547
F 2a 0.491 0.221 0.174
F 2a 0.588 0.483 0.419
F 2a 0.332 0.452 0.892
F 2a 0.676 0.321 0.016
Sb has 4 F at 1.97–2.33 Å.

VASP's OSZICAR for SbF3 at 5 GPa, and the stress from its OUTCAR, to which the script adds a correction for the finite basis (the Pulay stress):
       N       E                     dE             d eps       ncg     rms          rms(c)
DAV:   1    -0.349191533459E+03   -0.34919E+03   -0.64490E+00 14380   0.331E+01    0.200E+00
DAV:   2    -0.349229110338E+03   -0.37577E-01   -0.75960E-01 14930   0.113E+01    0.113E+00
DAV:   3    -0.349240888141E+03   -0.11778E-01   -0.17369E-01 15540   0.475E+00    0.626E-01
DAV:   4    -0.349241319238E+03   -0.43110E-03   -0.19447E-02 14670   0.191E+00    0.625E-01
DAV:   5    -0.349241429805E+03   -0.11057E-03   -0.26159E-03 15440   0.644E-01    0.407E-01
DAV:   6    -0.349240334691E+03    0.10951E-02   -0.41790E-03 15540   0.102E+00    0.511E-02
DAV:   7    -0.349240308707E+03    0.25983E-04   -0.63394E-04 15400   0.282E-01    0.427E-02
DAV:   8    -0.349240244770E+03    0.63937E-04   -0.43468E-05  8500   0.130E-01    0.162E-02
DAV:   9    -0.349240195363E+03    0.49407E-04   -0.10598E-05  6090   0.655E-02    0.425E-03
DAV:  10    -0.349240190844E+03    0.45187E-05   -0.66675E-06  5640   0.590E-02
   1 F= -.34924019E+03 E0= -.34924019E+03  d E =-.115700E-30
  in kB      47.17047    46.84085    46.47301     0.00000     0.00000     0.37372
  external pressure =       46.83 kB  Pullay stress =        0.00 kB

GaF3 at 5 GPa, as DFT relaxed it:
R-3c; a 4.678, b 4.678, c 13.110, α 90.0, β 90.0, γ 120.0
Ga 6b 0.000 0.000 0.000
F 18e 0.346 0.000 0.250
Ga has 6 F at 1.88 Å.

VASP's OSZICAR for GaF3 at 5 GPa, and the stress from its OUTCAR, to which the script adds a correction for the finite basis (the Pulay stress):
       N       E                     dE             d eps       ncg     rms          rms(c)
DAV:   1    -0.620865049125E+02   -0.62087E+02   -0.15230E+00 12080   0.171E+01    0.201E+00
DAV:   2    -0.620852263820E+02    0.12785E-02   -0.14734E-01 15048   0.576E+00    0.183E+00
DAV:   3    -0.620857099853E+02   -0.48360E-03   -0.12387E-02 16192   0.120E+00    0.107E+00
DAV:   4    -0.620843621899E+02    0.13478E-02   -0.14951E-03 13840   0.617E-01    0.218E-01
DAV:   5    -0.620840603821E+02    0.30181E-03   -0.27939E-04 13760   0.282E-01    0.978E-02
DAV:   6    -0.620836559589E+02    0.40442E-03   -0.54824E-05 15272   0.919E-02    0.101E-01
DAV:   7    -0.620839093623E+02   -0.25340E-03   -0.84499E-06 10944   0.416E-02    0.380E-03
DAV:   8    -0.620839249921E+02   -0.15630E-04   -0.28289E-06  9704   0.188E-02    0.414E-03
DAV:   9    -0.620839208651E+02    0.41270E-05   -0.70024E-07  9776   0.145E-02    0.174E-03
DAV:  10    -0.620839189569E+02    0.19081E-05   -0.16891E-07  9488   0.474E-03
   1 F= -.62083919E+02 E0= -.62083919E+02  d E =-.225863E-12
  in kB      41.55614    41.55614    41.71835    -0.00000     0.00000     0.00000
  external pressure =       41.61 kB  Pullay stress =        0.00 kB
